# A search under pressure: Cs7K6Rb7Tl7N9

DFT here is VASP in r²SCAN+rVV10.

S6 at 1 GPa, as DFT relaxed it:
P1; a 8.324, b 8.868, c 21.142, α 90.6, β 93.5, γ 113.6
Cs 0.836 0.004 0.069
Cs 0.616 0.497 0.209
Cs 0.641 0.922 0.279
Cs 0.116 0.745 0.295
Cs 0.067 0.286 0.235
Cs 0.988 0.557 0.073
Cs 0.324 0.021 0.141
K 0.279 0.522 0.418
K 0.673 0.754 0.536
K 0.235 0.389 0.594
K 0.776 0.455 0.656
K 0.386 0.852 0.961
K 0.855 0.725 0.861
Rb 0.944 0.256 0.898
Rb 0.857 0.018 0.699
Rb 0.313 0.651 0.771
Rb 0.417 0.192 0.805
Rb 0.466 0.427 0.004
Rb 0.046 0.008 0.434
Rb 0.307 0.938 0.590
Tl 0.708 0.586 0.385
Tl 0.430 0.220 0.342
Tl 0.532 0.322 0.493
Tl 0.805 0.177 0.537
Tl 0.951 0.563 0.505
Tl 0.490 0.970 0.436
Tl 0.819 0.290 0.394
N 0.748 0.264 0.136
N 0.439 0.730 0.083
N 0.287 0.332 0.121
N 0.162 0.326 0.090
N 0.329 0.668 0.184
N 0.915 0.889 0.201
N 0.700 0.173 0.177
N 0.386 0.698 0.134
N 0.942 0.802 0.164
Cs has 3 to 8 N at 2.92–3.45 Å; Rb has 0 to 3 N at 2.91–4.29 Å; K has 0 or 1 N at 2.90 Å; N–N contacts of 1.17–1.18 Å.

VASP's OSZICAR for S6 at 1 GPa, and the stress from its OUTCAR, to which the script adds a correction for the finite basis (the Pulay stress):
       N       E                     dE             d eps       ncg     rms          rms(c)
DAV:   1    -0.797049700107E+03   -0.79705E+03   -0.69865E-04 17580   0.466E-02    0.226E-01
DAV:   2    -0.797049746169E+03   -0.46062E-04   -0.10654E-03 10596   0.795E-02    0.246E-01
DAV:   3    -0.797049666337E+03    0.79832E-04   -0.25758E-04  8892   0.505E-02    0.230E-01
DAV:   4    -0.797049675695E+03   -0.93579E-05   -0.43611E-05  7068   0.246E-02    0.225E-01
DAV:   5    -0.797049718842E+03   -0.43148E-04   -0.59758E-04 10908   0.733E-02    0.115E-01
DAV:   6    -0.797049667470E+03    0.51372E-04   -0.19314E-04  9372   0.387E-02    0.675E-02
DAV:   7    -0.797049668323E+03   -0.85268E-06   -0.76802E-06  7116   0.128E-02
   1 F= -.79704967E+03 E0= -.79700951E+03  d E =-.803134E-01
  in kB       9.92546     8.72964     9.70987    -0.27203    -0.04202     0.01972
  external pressure =        9.45 kB  Pullay stress =        0.00 kB

S354 at 1 GPa, as DFT relaxed it:
P1; a 8.199, b 9.015, c 20.979, α 87.1, β 89.2, γ 66.4
Cs 0.200 0.912 0.929
Cs 0.364 0.477 0.811
Cs 0.967 0.249 0.768
Cs 0.486 0.367 0.004
Cs 0.900 0.561 0.897
Cs 0.621 0.032 0.851
Cs 0.739 0.938 0.409
K 0.721 0.522 0.617
K 0.369 0.745 0.481
K 0.807 0.397 0.424
K 0.279 0.471 0.358
K 0.334 0.895 0.709
K 0.884 0.787 0.698
Rb 0.667 0.846 0.058
Rb 0.052 0.246 0.052
Rb 0.205 0.717 0.152
Rb 0.199 0.037 0.299
Rb 0.777 0.582 0.236
Rb 0.619 0.174 0.205
Rb 0.962 0.014 0.566
Tl 0.282 0.564 0.630
Tl 0.557 0.205 0.673
Tl 0.497 0.320 0.522
Tl 0.241 0.173 0.468
Tl 0.065 0.560 0.508
Tl 0.534 0.965 0.573
Tl 0.185 0.272 0.611
N 0.268 0.251 0.923
N 0.507 0.748 0.833
N 0.717 0.311 0.888
N 0.849 0.235 0.917
N 0.697 0.617 0.749
N 0.067 0.887 0.789
N 0.203 0.235 0.875
N 0.603 0.683 0.791
N 0.015 0.806 0.823
Cs has 0 to 8 N at 2.95–3.63 Å; Rb has 0 or 2 N at 3.23–3.34 Å; K has 0 to 4 N at 2.75–3.12 Å; N–N contacts of 1.18–1.19 Å.

VASP's OSZICAR for S354 at 1 GPa, and the stress from its OUTCAR, to which the script adds a correction for the finite basis (the Pulay stress):
       N       E                     dE             d eps       ncg     rms          rms(c)
DAV:   1    -0.807350169859E+03   -0.80735E+03   -0.45849E+01 14160   0.264E+01    0.192E+01
DAV:   2    -0.813888319431E+03   -0.65381E+01   -0.10897E+02 15432   0.337E+01    0.412E+01
DAV:   3    -0.798115061750E+03    0.15773E+02   -0.36168E+01 14292   0.149E+01    0.961E+00
DAV:   4    -0.797424771716E+03    0.69029E+00   -0.11900E+01 15432   0.866E+00    0.899E+00
DAV:   5    -0.797046299841E+03    0.37847E+00   -0.38576E+00 14100   0.437E+00    0.685E+00
DAV:   6    -0.797070259552E+03   -0.23960E-01   -0.73378E-01 14868   0.223E+00    0.591E+00
DAV:   7    -0.797002824147E+03    0.67435E-01   -0.14236E+00 16248   0.193E+00    0.724E+00
DAV:   8    -0.797057079108E+03   -0.54255E-01   -0.26202E+00 15732   0.179E+00    0.751E+00
DAV:   9    -0.797053430774E+03    0.36483E-02   -0.90210E-01 14496   0.133E+00    0.784E+00
DAV:  10    -0.796922910590E+03    0.13052E+00   -0.10002E+00 14376   0.186E+00    0.374E+00
DAV:  11    -0.796924061638E+03   -0.11510E-02   -0.13945E-01 13788   0.927E-01    0.255E+00
DAV:  12    -0.796933972698E+03   -0.99111E-02   -0.26436E-02 15516   0.545E-01    0.294E+00
DAV:  13    -0.796931287332E+03    0.26854E-02   -0.36561E-03 15828   0.218E-01    0.264E+00
DAV:  14    -0.796932512960E+03   -0.12256E-02   -0.63000E-04 17376   0.974E-02    0.261E+00
DAV:  15    -0.796929210247E+03    0.33027E-02   -0.60355E-04 14748   0.795E-02    0.238E+00
DAV:  16    -0.796904653377E+03    0.24557E-01   -0.35572E-02 14616   0.402E-01    0.146E+00
DAV:  17    -0.796900724749E+03    0.39286E-02   -0.94414E-03 14172   0.205E-01    0.951E-01
DAV:  18    -0.796901160132E+03   -0.43538E-03   -0.51443E-04 14652   0.948E-02    0.906E-01
DAV:  19    -0.796899972910E+03    0.11872E-02   -0.54171E-04 11412   0.451E-02    0.738E-01
DAV:  20    -0.796900808615E+03   -0.83570E-03   -0.24956E-04 10068   0.499E-02    0.762E-01
DAV:  21    -0.796899534267E+03    0.12743E-02   -0.53122E-03 13284   0.278E-01    0.112E+00
DAV:  22    -0.796897526733E+03    0.20075E-02   -0.34527E-03 15264   0.143E-01    0.709E-01
DAV:  23    -0.796897252157E+03    0.27458E-03   -0.58985E-04 12828   0.650E-02    0.618E-01
DAV:  24    -0.796897222009E+03    0.30148E-04   -0.44577E-05 10992   0.250E-02    0.622E-01
DAV:  25    -0.796897035594E+03    0.18641E-03   -0.11103E-03 12360   0.638E-02    0.770E-01
DAV:  26    -0.796896894960E+03    0.14063E-03   -0.11950E-03 13776   0.864E-02    0.936E-01
DAV:  27    -0.796896878083E+03    0.16877E-04   -0.11382E-04 11856   0.337E-02    0.958E-01
DAV:  28    -0.796896944125E+03   -0.66042E-04   -0.25169E-04 12876   0.629E-02    0.128E+00
DAV:  29    -0.796896971511E+03   -0.27386E-04   -0.59890E-05 11088   0.332E-02    0.147E+00
DAV:  30    -0.796896987309E+03   -0.15797E-04   -0.21577E-05  8940   0.193E-02    0.160E+00
DAV:  31    -0.796897034193E+03   -0.46884E-04   -0.19468E-05  7224   0.170E-02    0.171E+00
DAV:  32    -0.796896895734E+03    0.13846E-03   -0.14725E-04  8340   0.325E-02    0.143E+00
DAV:  33    -0.796896787148E+03    0.10859E-03   -0.66663E-04 12828   0.562E-02    0.449E-01
DAV:  34    -0.796896797900E+03   -0.10751E-04   -0.79868E-05 10920   0.444E-02
   1 F= -.79689680E+03 E0= -.79685048E+03  d E =-.926392E-01
  in kB       9.56623     9.27634     9.61059    -0.00171    -0.04776     0.08919
  external pressure =        9.48 kB  Pullay stress =        0.00 kB

RbTl at 1 GPa, as DFT relaxed it:
Cmce; a 15.283, b 15.008, c 8.301, α 90.0, β 90.0, γ 90.0
Rb 8e 0.750 0.289 0.750
Rb 8d 0.174 0.500 0.500
Rb 8f 0.000 0.301 0.438
Tl 8f 0.000 0.950 0.702
Tl 16g 0.386 0.397 0.417
Rb has 10 to 14 neighbours at 3.65–4.62 Å; Tl has 9 neighbours at 3.05–4.21 Å.

VASP's OSZICAR for RbTl at 1 GPa, and the stress from its OUTCAR, to which the script adds a correction for the finite basis (the Pulay stress):
       N       E                     dE             d eps       ncg     rms          rms(c)
DAV:   1    -0.825372663171E+03   -0.82537E+03   -0.55426E+00  2784   0.153E+01    0.266E+01
DAV:   2    -0.825372910128E+03   -0.24696E-03   -0.86652E-01  4008   0.505E+00    0.253E+01
DAV:   3    -0.825914303918E+03   -0.54139E+00   -0.48852E+00  3600   0.660E+00    0.505E+02
DAV:   4    -0.825171021357E+03    0.74328E+00   -0.13630E+01  3640   0.996E+00    0.121E+01
DAV:   5    -0.825356449973E+03   -0.18543E+00   -0.16221E+00  4120   0.254E+00    0.177E+01
DAV:   6    -0.825399771082E+03   -0.43321E-01   -0.36103E-01  3840   0.126E+00    0.368E+01
DAV:   7    -0.825399199145E+03    0.57194E-03   -0.60658E-02  3360   0.632E-01    0.303E+01
DAV:   8    -0.825395044852E+03    0.41543E-02   -0.10149E-02  3928   0.226E-01    0.255E+01
DAV:   9    -0.825394802657E+03    0.24220E-03   -0.21354E-03  2680   0.993E-02    0.251E+01
DAV:  10    -0.825391009181E+03    0.37935E-02   -0.19799E-03  2544   0.988E-02    0.201E+01
DAV:  11    -0.825388820203E+03    0.21890E-02   -0.35299E-03  3136   0.856E-02    0.146E+01
DAV:  12    -0.825387787399E+03    0.10328E-02   -0.15184E-03  2704   0.705E-02    0.108E+01
DAV:  13    -0.825387717808E+03    0.69592E-04   -0.30661E-04  2208   0.465E-02    0.976E+00
DAV:  14    -0.825387607190E+03    0.11062E-03   -0.53062E-04  2912   0.513E-02    0.772E+00
DAV:  15    -0.825387210828E+03    0.39636E-03   -0.67401E-04  2304   0.543E-02    0.486E+00
DAV:  16    -0.825386894917E+03    0.31591E-03   -0.11278E-03  2512   0.532E-02    0.134E+00
DAV:  17    -0.825386896631E+03   -0.17133E-05   -0.34426E-04  2336   0.391E-02    0.221E-01
DAV:  18    -0.825386896372E+03    0.25830E-06   -0.48728E-05  1512   0.249E-02
   1 F= -.82538690E+03 E0= -.82538690E+03  d E =-.145521E-07
  in kB      10.79490    10.76416     7.42065     0.00000    -0.00000     0.00000
  external pressure =        9.66 kB  Pullay stress =        0.00 kB

CsTl at 1 GPa, as DFT relaxed it:
C2/m; a 8.693, b 15.700, c 8.580, α 90.0, β 117.2, γ 90.0
Cs 4h 0.500 0.801 0.500
Cs 4i 0.868 0.000 0.627
Cs 4g 0.500 0.678 0.000
Tl 8j 0.687 0.890 0.191
Tl 4i 0.376 0.000 0.126
Cs has 8 to 12 neighbours at 3.62–5.09 Å; Tl has 8 or 9 neighbours at 3.03–4.26 Å.

VASP's OSZICAR for CsTl at 1 GPa, and the stress from its OUTCAR, to which the script adds a correction for the finite basis (the Pulay stress):
       N       E                     dE             d eps       ncg     rms          rms(c)
DAV:   1    -0.475673190517E+03   -0.47567E+03   -0.38161E+00  4272   0.147E+01    0.104E+01
DAV:   2    -0.475593152206E+03    0.80038E-01   -0.45833E-01  5488   0.631E+00    0.466E+00
DAV:   3    -0.475569496619E+03    0.23656E-01   -0.15099E-01  5336   0.275E+00    0.822E-01
DAV:   4    -0.475571791051E+03   -0.22944E-02   -0.29938E-02  5344   0.150E+00    0.403E-01
DAV:   5    -0.475572193081E+03   -0.40203E-03   -0.12772E-03  5032   0.333E-01    0.278E-01
DAV:   6    -0.475572392736E+03   -0.19966E-03   -0.41002E-04  5096   0.105E-01    0.623E-02
DAV:   7    -0.475572414106E+03   -0.21370E-04   -0.13328E-04  5208   0.965E-02    0.167E-02
DAV:   8    -0.475572413025E+03    0.10810E-05   -0.15218E-05  3336   0.247E-02
   1 F= -.47557241E+03 E0= -.47557241E+03  d E =-.772991E-36
  in kB       9.66793     9.10731     9.73677     0.00000     0.00000    -0.09830
  external pressure =        9.50 kB  Pullay stress =        0.00 kB

CsN2 at 1 GPa, as DFT relaxed it:
Immm; a 3.803, b 5.095, c 7.136, α 90.0, β 90.0, γ 90.0
Cs 2d 0.000 0.500 0.000
N 4j 0.000 0.500 0.581
Cs has 10 N at 2.99–3.23 Å; N–N contacts of 1.15 Å.

VASP's OSZICAR for CsN2 at 1 GPa, and the stress from its OUTCAR, to which the script adds a correction for the finite basis (the Pulay stress):
       N       E                     dE             d eps       ncg     rms          rms(c)
DAV:   1    -0.450888016355E+02   -0.45089E+02   -0.45856E-01 11216   0.607E+00    0.133E+00
DAV:   2    -0.450871331995E+02    0.16684E-02   -0.21446E-02 14472   0.117E+00    0.946E-01
DAV:   3    -0.450867915283E+02    0.34167E-03   -0.68701E-03 13904   0.562E-01    0.246E-01
DAV:   4    -0.450867373554E+02    0.54173E-04   -0.22253E-03 14832   0.402E-01    0.174E-01
DAV:   5    -0.450867427658E+02   -0.54105E-05   -0.82507E-05 12632   0.665E-02    0.807E-02
DAV:   6    -0.450867267215E+02    0.16044E-04   -0.11115E-04 15528   0.751E-02    0.364E-02
DAV:   7    -0.450867296674E+02   -0.29459E-05   -0.80378E-06 13344   0.260E-02    0.661E-03
DAV:   8    -0.450867292909E+02    0.37655E-06   -0.84439E-07  9936   0.816E-03
   1 F= -.45086729E+02 E0= -.45082973E+02  d E =-.751303E-02
  in kB       8.19318     8.24701     8.92766    -0.00000     0.00000     0.00000
  external pressure =        8.46 kB  Pullay stress =        0.00 kB

